# Inelastic neutron scattering: KLuBr4, polymorph S8

The nominal charges in KLuBr4 are K +1, Lu +3 and Br -1.

Inelastic neutron scattering of polymorph S8: peaks of a powder's coherent one-phonon spectrum at 20 K, from the learned potential's phonons, averaged over Q from 2 to 10 1/Å
A peak is a bin, 0.33 meV wide, that stands over three combined standard errors above the dip between it and any higher one. The search starts after the first bin that lies wholly above 0.1 THz, and at most the ten highest are listed. The spectrum is highest at 0.8 meV, with S = 0.7501 ±0.0817, but that bin doesn't pass this test, so the table omits it.
| Energy (meV) | THz | S (fm² per meV and atom) | Standard error of S over ten batches of directions |
| --- | --- | --- | --- |
| 5.5 | 1.32 | 0.3443 | ±0.0081 |
| 6.5 | 1.56 | 0.3977 | ±0.0049 |
| 9.4 | 2.28 | 0.1871 | ±0.0034 |
| 10.8 | 2.60 | 0.1730 | ±0.0025 |
| 15.1 | 3.64 | 0.1537 | ±0.0029 |
| 16.1 | 3.88 | 0.1477 | ±0.0022 |
| 16.7 | 4.04 | 0.1988 | ±0.0033 |
| 20.7 | 5.00 | 0.0943 | ±0.0026 |
| 22.4 | 5.41 | 0.0628 | ±0.0009 |
| 24.0 | 5.81 | 0.0555 | ±0.0016 |

Limits and warnings
The bars cover the sampling alone. Incoherent scattering, absorption, scattering by several phonons and the modes' widths are left out, as is which Q and E an instrument can reach.
With the force constants interpolated between the supercell's own wave vectors, S8 has imaginary modes down to 0.21i THz, which are left out of any sum that meets them. At q = (3/8, 1/2, −1/4) in the conventional cell's reciprocal axes, interpolation gives 0.21i THz, and a supercell that holds that wave vector gives 0.38 THz. So that mode is an artefact of the interpolation.
In S8 56% of the rms force at 600 K isn't harmonic, so its values at that temperature and above are rough.
For K in S8 52% of the rms force isn't harmonic at 300 K, so that element's motion is rough from there.
No separate long-range electric term is added to the phonons, so the splitting of longitudinal from transverse optical modes is missing at Γ and rough near it.

Wall time and hardware
The phonons, the pair distributions and the neutron spectra together, in the learned potential, for S8 (36 atoms in the cell): 13 s on one H100 and 20 CPU cores, both shared with up to five other calculations.
